# A search for the full decomposition for F2-1: Ge2Bi3Sb3F32

Its self-consistent runs, the preliminary ones and those for corrections included. Energies and band edges depend on the cutoff and k-points, and different programs and functionals share no zero
| Program | Functional | Cutoff (eV) | Cell | Å³/atom | k-points | Energy (eV) | Pressure (GPa) | Largest force (eV/Å) |
| --- | --- | --- | --- | --- | --- | --- | --- | --- |
| VASP | r2scan+rvv10 (spin) | 500 | Sb4F20 | 16.117 | 7 | −214.91532 |  | 0.2556 |
| VASP | r2scan+rvv10 | 600 | Sb4F20 | 13.867 | 6 | −215.24905 | −0.118 | 0.0320 |
| VASP | r2scan+rvv10 | 600 | Sb4F20 | 13.797 | 6 | −215.25058 | 0.140 | 0.0032 |
| VASP | r2scan+rvv10 | 600 | Sb4F20 | 13.797 | 24 | −215.25056 | 0.412 | 0.0062 |
| VASP | r2scan+rvv10 (spin) | 500 | Bi2Ge2F14 | 14.236 | 8 | −229.93893 |  | 0.1703 |
| VASP | r2scan+rvv10 | 600 | Bi2Ge2F14 | 13.704 | 6 | −229.97059 | 0.041 | 0.0163 |
| VASP | r2scan+rvv10 | 600 | Bi2Ge2F14 | 13.704 | 28 | −229.97036 | 0.002 | 0.0164 |
| VASP | r2scan+rvv10 (spin) | 500 | Sb2Bi2F16 | 14.417 | 14 | −262.16200 |  | 0.1628 |
| VASP | r2scan+rvv10 | 600 | Sb2Bi2F16 | 14.295 | 7 | −262.17020 | 0.096 | 0.0370 |
| VASP | r2scan+rvv10 | 600 | Sb2Bi2F16 | 14.295 | 38 | −262.17056 | 0.316 | 0.0311 |
| VASP | r2scan+rvv10 (spin) | 500 | Sb1F5 | 14.772 | 11 | −53.83589 |  | 0.1006 |
| VASP | r2scan+rvv10 | 600 | Sb1F5 | 13.246 | 9 | −53.86921 | −0.037 | 0.0068 |
| VASP | r2scan+rvv10 | 600 | Sb1F5 | 13.246 | 42 | −53.87094 | 0.016 | 0.0086 |
| VASP | r2scan+rvv10 (spin) | 500 | Sb1Bi1 | 33.947 | 13 | −83.26436 |  | 0.1441 |
| VASP | r2scan+rvv10 | 600 | Sb1Bi1 | 33.571 | 13 | −83.28290 | 0.007 | 0.0181 |
| VASP | r2scan+rvv10 | 600 | Sb1Bi1 | 33.571 | 44 | −83.22922 | 0.115 | 0.2505 |
| VASP | r2scan+rvv10 | 600 | Sb1Bi1 | 33.233 | 44 | −83.23636 | −0.016 | 0.0024 |
